# The linear electro-optic effect: K3RbV8Ag3AuO24, polymorph F1

The nominal charges in K3RbV8Ag3AuO24 are K +1, Rb +1, V +5, Ag +1, Au +1 and O -2.

## Ordering F1-1 (C2)

It stands for 91% of the polymorph at 300 K. Its modes are its own, so what follows isn't averaged with other orderings.

The modes are from r²SCAN+rVV10, and the response to a field from r²SCAN, in our DFT code.

A field changes the inverse of ε∞ by r times the field, which is the linear electro-optic effect. In a field too fast for the crystal to change its shape, r has two parts. The electrons' is −4d/n⁴ along a principal axis, from the second-harmonic tensor d that was calculated with the piezoelectricity. In pm/V, with the light's pairs xx, yy, zz, yz, xz and xy as rows and the field along x, y and z as columns, it is:

```
 0.000   0.719   0.000
 0.000  -1.510   0.000
 0.000  -0.015   0.000
-0.165   0.000  -0.025
 0.000  -0.155   0.000
 0.749   0.000  -0.108
```

The ions' part comes from modes that both carry a dipole p and have a Raman tensor R. A field E moves the mode by p·E/ω², which changes ε∞ by 4πR/V times that. The dipoles and tensors are those calculated for the infrared and Raman spectra. Each mode gives the following to r₆₁, the largest entry of the whole, and to its own largest entry, in pm/V:

| cm⁻¹ | Symmetry | Size of p (e/√amu) | Size of R (Å²/√amu) | To r₆₁ | Its largest |
| --- | --- | --- | --- | --- | --- |
| 30.8 | B | 0.0140 | 0.195 | 0.0577 | 0.0577 |
| 33.1 | A | 0.0009 | 0.564 | 0.0000 | 0.0097 |
| 39.4 | B | 0.0215 | 0.160 | -0.0242 | 0.0428 |
| 41.0 | B | 0.0982 | 0.180 | -0.1180 | 0.1458 |
| 46.0 | A | 0.0695 | 0.315 | 0.0000 | 0.1828 |
| 52.4 | B | 0.1285 | 0.189 | -0.0081 | 0.1800 |
| 55.6 | B | 0.0174 | 0.265 | 0.0043 | 0.0289 |
| 60.7 | B | 0.1088 | 0.491 | 0.0307 | 0.2618 |
| 62.5 | A | 0.0249 | 0.464 | 0.0000 | 0.0621 |
| 63.5 | A | 0.0343 | 0.447 | 0.0000 | 0.0772 |
| 68.3 | A | 0.0239 | 0.683 | 0.0000 | 0.0848 |
| 70.3 | B | 0.0193 | 0.662 | -0.0086 | 0.0597 |
| 72.7 | B | 0.1298 | 0.290 | 0.0186 | 0.1564 |
| 76.1 | A | 0.0594 | 1.139 | 0.0000 | 0.2042 |
| 77.9 | A | 0.0952 | 1.067 | 0.0000 | 0.2967 |
| 80.5 | B | 0.1146 | 0.688 | -0.0298 | 0.2582 |
| 80.7 | A | 0.0689 | 0.477 | 0.0000 | 0.1571 |
| 91.0 | A | 0.0162 | 0.875 | 0.0000 | 0.0562 |
| 91.5 | B | 0.0417 | 0.290 | 0.0282 | 0.0282 |
| 94.2 | B | 0.0655 | 0.113 | 0.0001 | 0.0198 |
| 101.9 | A | 0.0135 | 0.194 | 0.0000 | 0.0082 |
| 105.4 | B | 0.0479 | 0.629 | 0.0232 | 0.0458 |
| 114.0 | B | 0.1261 | 0.429 | 0.0467 | 0.0775 |
| 115.4 | B | 0.2070 | 0.615 | 0.0684 | 0.1694 |
| 116.9 | A | 0.0392 | 1.390 | 0.0000 | 0.0751 |
| 121.4 | A | 0.0110 | 1.480 | 0.0000 | 0.0294 |
| 127.7 | B | 0.1030 | 0.332 | -0.0466 | 0.0466 |
| 132.9 | A | 0.1451 | 0.359 | 0.0000 | 0.0615 |
| 132.9 | B | 0.3313 | 0.645 | -0.0255 | 0.2389 |
| 141.1 | B | 0.4980 | 0.759 | -0.2842 | 0.2987 |
| 142.8 | A | 0.0022 | 2.217 | 0.0000 | 0.0050 |
| 147.8 | A | 0.2605 | 0.734 | 0.0000 | 0.2029 |
| 149.3 | B | 0.1253 | 0.652 | -0.0280 | 0.0769 |
| 156.5 | B | 0.3843 | 1.475 | 0.4598 | 0.4598 |
| 160.9 | A | 0.0946 | 1.314 | 0.0000 | 0.0823 |
| 165.2 | A | 0.1378 | 1.362 | 0.0000 | 0.1738 |
| 166.3 | B | 0.0634 | 1.046 | 0.0049 | 0.0499 |
| 168.4 | A | 0.0966 | 1.401 | 0.0000 | 0.1177 |
| 171.4 | B | 0.1643 | 2.248 | -0.2002 | 0.2002 |
| 173.0 | B | 0.1730 | 0.887 | -0.1054 | 0.1054 |
| 174.4 | A | 0.0227 | 1.314 | 0.0000 | 0.0154 |
| 181.8 | A | 0.3219 | 1.314 | 0.0000 | 0.2540 |
| 191.6 | B | 0.1289 | 0.299 | 0.0046 | 0.0211 |
| 193.7 | B | 0.0658 | 1.474 | 0.0494 | 0.0494 |
| 193.9 | A | 0.0492 | 1.103 | 0.0000 | 0.0266 |
| 197.4 | B | 0.0177 | 0.456 | -0.0041 | 0.0041 |
| 197.7 | A | 0.0041 | 0.728 | 0.0000 | 0.0023 |
| 207.6 | A | 0.0184 | 1.172 | 0.0000 | 0.0141 |
| 210.8 | A | 0.0555 | 1.212 | 0.0000 | 0.0249 |
| 214.1 | B | 0.0630 | 0.733 | 0.0209 | 0.0209 |
| 215.6 | B | 0.0577 | 0.762 | 0.0056 | 0.0197 |
| 218.4 | A | 0.1084 | 0.481 | 0.0000 | 0.0329 |
| 225.6 | A | 0.0279 | 1.756 | 0.0000 | 0.0200 |
| 226.9 | B | 0.0602 | 2.832 | 0.0616 | 0.0616 |
| 230.1 | B | 0.1120 | 2.455 | -0.0253 | 0.0791 |
| 230.7 | A | 0.0444 | 6.834 | 0.0000 | 0.1103 |
| 235.3 | B | 0.0930 | 1.831 | -0.0235 | 0.0531 |
| 239.3 | B | 0.1437 | 3.254 | -0.0202 | 0.1827 |
| 241.4 | A | 0.0348 | 3.004 | 0.0000 | 0.0479 |
| 250.8 | A | 0.1362 | 1.907 | 0.0000 | 0.1026 |
| 255.4 | B | 0.1513 | 1.112 | 0.0039 | 0.0581 |
| 272.7 | A | 0.0226 | 1.712 | 0.0000 | 0.0115 |
| 274.3 | B | 0.0480 | 0.623 | -0.0001 | 0.0088 |
| 282.6 | B | 0.0515 | 1.493 | 0.0088 | 0.0189 |
| 286.9 | A | 0.0287 | 1.146 | 0.0000 | 0.0076 |
| 288.4 | B | 0.1254 | 0.800 | 0.0097 | 0.0216 |
| 301.3 | A | 0.1126 | 2.268 | 0.0000 | 0.0797 |
| 310.9 | B | 0.7172 | 0.388 | -0.0014 | 0.0649 |
| 321.7 | A | 0.1270 | 1.068 | 0.0000 | 0.0340 |
| 324.2 | B | 0.0323 | 1.471 | -0.0026 | 0.0085 |
| 330.6 | B | 0.0633 | 0.518 | 0.0024 | 0.0041 |
| 331.9 | A | 0.1810 | 1.669 | 0.0000 | 0.0588 |
| 339.4 | B | 0.0270 | 5.003 | -0.0128 | 0.0215 |
| 346.4 | A | 0.0159 | 1.555 | 0.0000 | 0.0048 |
| 350.2 | A | 0.1284 | 1.661 | 0.0000 | 0.0491 |
| 350.9 | B | 0.0834 | 1.408 | 0.0153 | 0.0153 |
| 353.7 | A | 0.2035 | 1.105 | 0.0000 | 0.0396 |
| 355.6 | B | 0.1861 | 0.715 | -0.0001 | 0.0248 |
| 361.0 | A | 0.2435 | 0.681 | 0.0000 | 0.0274 |
| 364.8 | B | 0.0284 | 4.237 | 0.0113 | 0.0156 |
| 373.9 | A | 0.1193 | 9.526 | 0.0000 | 0.1920 |
| 376.4 | A | 0.3993 | 0.811 | 0.0000 | 0.0558 |
| 378.8 | B | 0.0800 | 0.981 | 0.0019 | 0.0119 |
| 481.9 | B | 0.1799 | 3.003 | 0.0495 | 0.0495 |
| 498.1 | A | 0.1821 | 4.124 | 0.0000 | 0.0676 |
| 510.9 | B | 0.4823 | 1.308 | -0.0511 | 0.0511 |
| 519.7 | A | 0.0190 | 0.202 | 0.0000 | 0.0003 |
| 530.3 | B | 0.2832 | 0.371 | -0.0004 | 0.0078 |
| 533.2 | A | 0.0704 | 7.770 | 0.0000 | 0.0458 |
| 540.7 | B | 0.3716 | 1.171 | -0.0307 | 0.0307 |
| 540.9 | A | 0.1313 | 0.823 | 0.0000 | 0.0067 |
| 544.6 | A | 0.1464 | 2.599 | 0.0000 | 0.0300 |
| 560.5 | B | 0.2119 | 1.579 | -0.0003 | 0.0252 |
| 671.8 | A | 0.0135 | 8.333 | 0.0000 | 0.0053 |
| 672.9 | B | 3.6366 | 1.046 | 0.0108 | 0.1950 |
| 751.1 | B | 0.4675 | 0.879 | -0.0162 | 0.0162 |
| 761.0 | A | 0.2398 | 2.540 | 0.0000 | 0.0258 |
| 793.8 | A | 1.8221 | 3.830 | 0.0000 | 0.2686 |
| 807.6 | B | 0.3449 | 3.383 | 0.0386 | 0.0386 |
| 819.1 | A | 1.1577 | 3.016 | 0.0000 | 0.1178 |
| 826.4 | B | 0.1683 | 5.974 | 0.0332 | 0.0332 |
| 836.5 | A | 0.4879 | 8.448 | 0.0000 | 0.1387 |
| 839.2 | B | 0.3696 | 4.258 | -0.0459 | 0.0459 |
| 907.4 | B | 0.6604 | 6.589 | 0.1125 | 0.1125 |
| 908.0 | A | 0.1874 | 8.514 | 0.0000 | 0.0409 |
| 911.3 | B | 1.6401 | 2.576 | -0.0847 | 0.0878 |
| 915.0 | A | 0.1252 | 7.101 | 0.0000 | 0.0298 |
| 924.3 | B | 0.0714 | 12.870 | 0.0041 | 0.0234 |
| 926.1 | B | 0.5062 | 5.074 | 0.0642 | 0.0642 |
| 926.4 | A | 1.1261 | 2.512 | 0.0000 | 0.0601 |
| 932.1 | A | 0.8719 | 11.226 | 0.0000 | 0.2850 |
| 936.8 | A | 0.4283 | 13.411 | 0.0000 | 0.1360 |
| 942.5 | B | 0.9547 | 1.273 | 0.0263 | 0.0263 |
| 944.8 | B | 0.3716 | 3.219 | -0.0293 | 0.0293 |
| 948.7 | A | 0.3261 | 30.383 | 0.0000 | 0.2351 |
| 965.1 | B | 1.1921 | 0.713 | -0.0026 | 0.0210 |
| 982.2 | A | 0.4008 | 23.273 | 0.0000 | 0.2075 |

Together with the electrons' part, the tensor at zero strain is:

```
 0.000   0.212   0.000
 0.000  -0.758   0.000
 0.000   0.024   0.000
-0.378   0.000   0.590
 0.000  -0.059   0.000
 0.796   0.000  -0.281
```

So r₆₁ is 0.749 from the electrons plus 0.047 from the ions, or 0.796 pm/V. The bound on d gives an error of 0.037, an error of 0.927 Å² in each atom's Raman slopes 0.349, the tests of the frequencies 0.000 and the error of ε∞ 0.006, which is 0.351 in quadrature. A slow field also strains the crystal, which adds a part that isn't included. The light's frequency is taken as zero.

The error bars are numerical, and rounded up. They leave out the functional's own error, which is usually the larger, and all effects of temperature.
